# A molecule's splitting by DFT for F1-1: Ti2Si3Se9O

Its self-consistent runs, the preliminary ones and those for corrections included. Energies and band edges depend on the cutoff and k-points, and different programs and functionals share no zero. A gap that is reported also takes in k-points off these meshes
| Program | Functional | Cutoff (eV) | Cell | Å³/atom | k-points | Energy (eV) | Band edges on its mesh (eV) | Pressure (GPa) | Largest force (eV/Å) |
| --- | --- | --- | --- | --- | --- | --- | --- | --- | --- |
| Our DFT code | r2scan | 500 | Ti4Si6O2Se18 | 23.927 | 9 | −113620.31851 | 6.9297 6.9892 | 0.534 | 0.0680 |
| Our DFT code | r2scan | 500 | Ti4Si6O2Se18 | 23.927 | 30 | −113620.31973 | 6.9360 6.9748 | 0.634 | 0.0014 |
| Our DFT code | r2scan | 500 | Ti4Si6O2Se18 | 23.927 | 48 | −113620.31988 | 6.9406 6.9706 | 0.633 | 0.0030 |
| Our DFT code | r2scan | 500 | Se36Ti8Si12O4 | 34.263 | 16 | −227238.80951 |  | 0.159 | 0.3187 |
| Our DFT code | r2scan | 500 | Se36Ti8Si12O4 | 34.263 | 16 | −227238.81577 |  | 0.158 | 0.3221 |
| Our DFT code | r2scan | 500 | Se36Ti8Si12O4 | 34.263 | 16 | −227238.81534 |  | 0.169 | 0.3186 |
| Our DFT code | r2scan | 500 | O1H2 | 650.000 | 1 | −600.36901 | −7.5530 −0.3188 | −0.000 | 0.0027 |
| Our DFT code | r2scan | 500 | Se36Ti8Si12O5H2 | 32.631 | 10 | −227839.01008 |  | 0.221 | 0.3592 |
| Our DFT code | r2scan | 500 | Se36Ti8Si12O4 | 34.263 | 10 | −227238.82864 |  | 0.167 | 0.3192 |
| Our DFT code | r2scan | 500 | Se36Ti8Si12O5H2 | 32.631 | 10 | −227838.59806 |  | 0.258 | 0.4777 |
| Our DFT code | r2scan | 500 | Se36Ti8Si12O5H2 | 32.631 | 10 | −227839.02797 |  | 0.224 | 0.3194 |
| Our DFT code | r2scan | 500 | Se36Ti8Si12O5H2 | 32.631 | 10 | −227839.03065 |  | 0.227 | 0.3195 |
| Our DFT code | r2scan | 500 | Se36Ti8Si12O5H2 | 32.631 | 10 | −227839.07551 |  | 0.271 | 0.4782 |
| Our DFT code | r2scan | 500 | Se36Ti8Si12O5H2 | 32.631 | 10 | −227839.26703 |  | 0.155 | 0.3192 |
| Our DFT code | r2scan | 500 | Se36Ti8Si12O5H2 | 32.631 | 10 | −227839.29094 |  | 0.129 | 0.3192 |
| Our DFT code | r2scan | 500 | Se36Ti8Si12O5H2 | 32.631 | 10 | −227839.32473 |  | 0.114 | 0.3192 |
| Our DFT code | r2scan | 500 | Se36Ti8Si12O5H2 | 32.631 | 10 | −227839.37229 |  | 0.100 | 0.3192 |
| Our DFT code | r2scan | 500 | Se36Ti8Si12O5H2 | 32.631 | 10 | −227839.44543 |  | 0.062 | 0.3266 |
| Our DFT code | r2scan | 500 | Se36Ti8Si12O5H2 | 32.631 | 10 | −227839.60076 |  | 0.020 | 0.5508 |
| Our DFT code | r2scan | 500 | Se36Ti8Si12O5H2 | 32.631 | 10 | −227839.64487 |  | 0.057 | 0.4405 |
| Our DFT code | r2scan | 500 | Se36Ti8Si12O5H2 | 32.631 | 10 | −227839.72066 |  | 0.084 | 0.6973 |
| Our DFT code | r2scan | 500 | Se36Ti8Si12O5H2 | 32.631 | 10 | −227839.75726 |  | 0.109 | 0.9535 |
| Our DFT code | r2scan | 500 | Se36Ti8Si12O5H2 | 32.631 | 10 | −227839.78728 |  | 0.199 | 0.4460 |
| Our DFT code | r2scan | 500 | Se36Ti8Si12O5H2 | 32.631 | 10 | −227839.79589 |  | 0.190 | 0.4103 |
| Our DFT code | r2scan | 500 | Se36Ti8Si12O5H2 | 32.631 | 10 | −227839.80504 |  | 0.202 | 0.3777 |
| Our DFT code | r2scan | 500 | Se36Ti8Si12O5H2 | 32.631 | 10 | −227839.81459 |  | 0.195 | 0.3988 |
| Our DFT code | r2scan | 500 | Se36Ti8Si12O5H2 | 32.631 | 10 | −227839.81433 |  | 0.205 | 0.4227 |
| Our DFT code | r2scan | 500 | Se36Ti8Si12O5H2 | 32.631 | 10 | −227839.81392 |  | 0.204 | 0.4205 |
| Our DFT code | r2scan | 500 | Se36Ti8Si12O5H2 | 32.631 | 10 | −227839.84415 |  | 0.190 | 0.3192 |
| Our DFT code | r2scan | 500 | Se36Ti8Si12O5H2 | 32.631 | 10 | −227839.65569 |  | 0.246 | 0.3201 |
| Our DFT code | r2scan | 500 | Se36Ti8Si12O5H2 | 32.631 | 20 | −227839.02433 |  | 0.227 | 0.3189 |
| Our DFT code | r2scan | 500 | Se36Ti8Si12O4 | 34.263 | 20 | −227238.81533 |  | 0.169 | 0.3186 |
| Our DFT code | r2scan | 500 | Se36Ti8Si12O4 | 34.263 | 10 | −227238.82835 |  | 0.164 | 0.3192 |
| Our DFT code | r2scan | 500 | Se36Ti8Si12O5H2 | 32.631 | 20 | −227839.83431 |  | 0.191 | 0.3187 |
| Our DFT code | r2scan | 500 | Se36Ti8Si12O5H2 | 32.631 | 20 | −227839.65702 |  | 0.245 | 0.3194 |

Further known sources of error: the slab's atoms that were held still.
